# A search for the voltage window for S7: SrSn3PbTe9

Its self-consistent runs, the preliminary ones and those for corrections included. Energies and band edges depend on the cutoff and k-points, and different programs and functionals share no zero
| Program | Functional | Cutoff (eV) | Cell | Å³/atom | k-points | Energy (eV) | Pressure (GPa) | Largest force (eV/Å) |
| --- | --- | --- | --- | --- | --- | --- | --- | --- |
| VASP | r2scan+rvv10 (spin) | 500 | Sn5Te7 | 32.550 | 5 | −301.05862 |  | 0.2326 |
| VASP | r2scan+rvv10 | 600 | Sn5Te7 | 31.373 | 5 | −301.19596 | 0.076 | 0.0212 |
| VASP | r2scan+rvv10 | 600 | Sn5Te7 | 31.373 | 16 | −301.09207 | 0.128 | 0.0827 |
| VASP | r2scan+rvv10 | 600 | Sn5Te7 | 31.373 | 24 | −301.08812 | 0.172 | 0.0867 |
| VASP | r2scan+rvv10 | 600 | Sn5Te7 | 32.011 | 24 | −301.17695 | −0.008 | 0.0030 |
| VASP | r2scan+rvv10 (spin) | 500 | Sr1Te1 | 37.792 | 8 | −48.85987 |  | 0.0000 |
| VASP | r2scan+rvv10 | 600 | Sr1Te1 | 37.225 | 8 | −48.86227 | −0.003 | 0.0000 |
| VASP | r2scan+rvv10 | 600 | Sr1Te1 | 37.225 | 20 | −48.87360 | −0.071 | 0.0000 |
| VASP | r2scan+rvv10 (spin) | 500 | Sn1Te5Pb4 | 34.786 | 4 | −377.39932 |  | 0.1101 |
| VASP | r2scan+rvv10 | 600 | Sn1Te5Pb4 | 33.585 | 4 | −377.48116 | −0.010 | 0.0070 |
| VASP | r2scan+rvv10 | 600 | Sn1Te5Pb4 | 33.585 | 14 | −377.29503 | 0.330 | 0.0281 |
| VASP | r2scan+rvv10 (spin) | 500 | Te1Pb1 | 34.995 | 8 | −81.78217 |  | 0.0000 |
| VASP | r2scan+rvv10 | 600 | Te1Pb1 | 34.299 | 8 | −81.78840 | 0.060 | 0.0000 |
| VASP | r2scan+rvv10 | 600 | Te1Pb1 | 34.299 | 20 | −81.79851 | 0.003 | 0.0000 |
| VASP | r2scan+rvv10 (spin) | 500 | Sn3Te4 | 33.362 | 5 | −175.69430 |  | 0.2524 |
| VASP | r2scan+rvv10 | 600 | Sn3Te4 | 31.983 | 8 | −175.70281 | −0.030 | 0.0099 |
| VASP | r2scan+rvv10 | 600 | Sn3Te4 | 31.983 | 30 | −175.67772 | 0.106 | 0.1061 |
| VASP | r2scan+rvv10 (spin) | 500 | Li2Te1 | 23.031 | 8 | −36.88849 |  | 0.0000 |
| VASP | r2scan+rvv10 | 600 | Li2Te1 | 22.937 | 8 | −36.89956 | 0.004 | 0.0000 |
| VASP | r2scan+rvv10 | 600 | Li2Te1 | 22.937 | 20 | −36.91311 | −0.192 | 0.0000 |
| VASP | r2scan+rvv10 (spin) | 500 | Sn4Te5 | 32.768 | 5 | −225.82507 |  | 0.0336 |
| VASP | r2scan+rvv10 | 600 | Sn4Te5 | 31.645 | 7 | −225.88027 | −0.003 | 0.0046 |
| VASP | r2scan+rvv10 | 600 | Sn4Te5 | 31.645 | 27 | −225.80692 | 0.174 | 0.1359 |
| VASP | r2scan+rvv10 (spin) | 500 | Te4Sn3Li1 | 30.200 | 5 | −181.44496 |  | 0.0956 |
| VASP | r2scan+rvv10 (spin) | 600 | Te4Sn3Li1 | 29.832 | 8 | −181.29248 | 0.001 | 0.0012 |
| VASP | r2scan+rvv10 (spin) | 600 | Te4Sn3Li1 | 29.830 | 8 | −181.29261 | 0.123 | 0.0054 |
| VASP | r2scan+rvv10 | 600 | Te4Sn3Li1 | 29.832 | 27 | −181.35472 | −0.012 | 0.0069 |
| VASP | r2scan+rvv10 | 600 | Te4Sn3Li1 | 29.854 | 27 | −181.39047 | 0.015 | 0.0005 |
| VASP | r2scan+rvv10 (spin) | 500 | Sr4Te5Pb1 | 36.928 | 6 | −277.21488 |  | 0.0072 |
| VASP | r2scan+rvv10 | 600 | Sr4Te5Pb1 | 36.641 | 6 | −277.22278 | −0.007 | 0.0011 |
| VASP | r2scan+rvv10 | 600 | Sr4Te5Pb1 | 36.641 | 15 | −277.22789 | −0.014 | 0.0031 |
| VASP | r2scan+rvv10 (spin) | 500 | Sn7Te10 | 32.587 | 5 | −426.62160 |  | 0.2910 |
| VASP | r2scan+rvv10 | 600 | Sn7Te10 | 31.490 | 5 | −426.76500 | −0.048 | 0.0054 |
| VASP | r2scan+rvv10 | 600 | Sn7Te10 | 31.490 | 14 | −426.65153 | 0.007 | 0.1332 |
| VASP | r2scan+rvv10 | 600 | Sn7Te10 | 31.928 | 14 | −426.73567 | 0.035 | 0.0258 |
